# A search for the first reaction for F1-4: Cs5NaSb2O8

Its self-consistent runs, the preliminary ones and those for corrections included. Energies and band edges depend on the cutoff and k-points, and different programs and functionals share no zero
| Program | Functional | Cutoff (eV) | Cell | Å³/atom | k-points | Energy (eV) | Pressure (GPa) | Largest force (eV/Å) |
| --- | --- | --- | --- | --- | --- | --- | --- | --- |
| VASP | r2scan+rvv10 (spin) | 500 | Cs12Sb4O16 | 25.550 | 5 | −564.87356 |  | 0.0951 |
| VASP | r2scan+rvv10 | 600 | Cs12Sb4O16 | 24.922 | 3 | −564.91133 | −0.054 | 0.0094 |
| VASP | r2scan+rvv10 | 600 | Cs12Sb4O16 | 24.922 | 12 | −564.92032 | −0.058 | 0.0087 |
| VASP | r2scan+rvv10 (spin) | 500 | Na6Sb2O8 | 12.112 | 14 | −146.60357 |  | 0.0642 |
| VASP | r2scan+rvv10 | 600 | Na6Sb2O8 | 11.930 | 8 | −146.61776 | −0.022 | 0.0168 |
| VASP | r2scan+rvv10 | 600 | Na6Sb2O8 | 11.930 | 40 | −146.62027 | −0.018 | 0.0121 |
| VASP | r2scan+rvv10 (spin) | 500 | Mg4O8 | 9.434 | 8 | −85.56784 |  | 0.1088 |
| VASP | r2scan+rvv10 | 600 | Mg4O8 | 9.289 | 6 | −85.58660 | 0.085 | 0.0065 |
| VASP | r2scan+rvv10 | 600 | Mg4O8 | 9.289 | 22 | −85.58614 | 0.089 | 0.0067 |
| VASP | r2scan+rvv10 (spin) | 500 | Mg1O1 | 9.263 | 16 | −15.89598 |  | 0.0000 |
| VASP | r2scan+rvv10 | 600 | Mg1O1 | 9.173 | 16 | −15.89379 | 0.041 | 0.0000 |
| VASP | r2scan+rvv10 | 600 | Mg1O1 | 9.173 | 47 | −15.89402 | 0.042 | 0.0000 |
| VASP | r2scan+rvv10 (spin) | 500 | Mg12O12 | 9.341 | 7 | −189.66485 |  | 0.0317 |
| VASP | r2scan+rvv10 | 600 | Mg12O12 | 9.227 | 6 | −189.64492 | 0.024 | 0.0032 |
| VASP | r2scan+rvv10 | 600 | Mg12O12 | 9.227 | 14 | −189.64770 | 0.016 | 0.0028 |
| VASP | r2scan+rvv10 (spin) | 500 | Mg8O8 | 9.372 | 8 | −126.07959 |  | 0.0653 |
| VASP | r2scan+rvv10 | 600 | Mg8O8 | 9.251 | 8 | −126.07333 | 0.035 | 0.0068 |
| VASP | r2scan+rvv10 | 600 | Mg8O8 | 9.251 | 21 | −126.07379 | 0.041 | 0.0067 |
| VASP | r2scan+rvv10 (spin) | 500 | Cs16Sb8O20 | 27.087 | 4 | −812.58089 |  | 0.1561 |
| VASP | r2scan+rvv10 | 600 | Cs16Sb8O20 | 25.998 | 3 | −812.73009 | −0.001 | 0.0113 |
| VASP | r2scan+rvv10 | 600 | Cs16Sb8O20 | 25.998 | 10 | −812.74645 | −0.023 | 0.0215 |
| VASP | r2scan+rvv10 (spin) | 500 | Na1Mg31O32 | 9.306 | 4 | −502.92448 |  | 0.0635 |
| VASP | r2scan+rvv10 | 600 | Na1Mg31O32 | 9.247 | 4 | −502.93112 | 0.037 | 0.0083 |
| VASP | r2scan+rvv10 | 600 | Na1Mg31O32 | 9.247 | 10 | −502.93160 | 0.005 | 0.0081 |
| VASP | r2scan+rvv10 (spin) | 500 | Mg8Sb4O18 | 10.802 | 7 | −310.45901 |  | 0.0666 |
| VASP | r2scan+rvv10 | 600 | Mg8Sb4O18 | 10.660 | 3 | −310.46464 | 0.000 | 0.0217 |
| VASP | r2scan+rvv10 | 600 | Mg8Sb4O18 | 10.660 | 14 | −310.47345 | 0.016 | 0.0110 |
| VASP | r2scan+rvv10 (spin) | 500 | Mg2Na3O6Sb1 | 10.962 | 14 | −105.56049 |  | 0.0740 |
| VASP | r2scan+rvv10 | 600 | Mg2Na3O6Sb1 | 10.821 | 10 | −105.57246 | 0.003 | 0.0032 |
| VASP | r2scan+rvv10 | 600 | Mg2Na3O6Sb1 | 10.821 | 53 | −105.57426 | 0.002 | 0.0034 |
